# Thermal conductivity of the lattice: NaB4SbF16, polymorph S870

The nominal charges in NaB4SbF16 are Na +1, B +3, Sb +3 and F -1.

Thermal conductivity of the lattice of polymorph S870, from three-phonon and isotope scattering in the learned potential (phono3py, relaxation times, with the terms between branches)
| T (K) | Mean over directions (W/(m K)) | Share from coherence between branches |
| --- | --- | --- |
| 100 | 1.44 | 96% |
| 200 | 2.29 | 98% |
| 300 | 2.86 | 99% |
| 600 | 3.69 | 99% |
| 900 | 4.02 | 99% |

At 300 K, in W/(m K)
| Mean | Error bar | Along a | Along b | Along c | Mean with 30 nm grains |
| --- | --- | --- | --- | --- | --- |
| 3 | ±3 | 3.25 | 2.94 | 2.45 | 2.86 |

Sources of the error bar of S870, added in quadrature
| Source | Arithmetic | Change (W/(m K)) |
| --- | --- | --- |
| Mesh, carried on to an endless one | (2.857 − 1.946)/(∛(300/128) − 1) | 2.775 |
| Range of the constants | 1.306 − 1.946 | −0.640 |

Diffusivity κ/C and effusivity √(κC) of S870, from the mean conductivity and the harmonic heat capacity
| T (K) | κ (W/(m K)) | C (MJ/(m³ K)) | Diffusivity (mm²/s) | Effusivity (W √s/(m² K)) |
| --- | --- | --- | --- | --- |
| 100 | 1.44 | 1.34 | 1.07 | 1390 |
| 300 | 2.86 | 2.14 | 1.33 | 2470 |
| 600 | 3.69 | 2.62 | 1.41 | 3110 |

The modes of S870 at 300 K, with medians weighted by the heat carried as particles
| Median frequency (THz) | Speed (km/s) | Lifetime (ps) | Mean free path (nm) |
| --- | --- | --- | --- |
| 10.6 | 0.89 | 0.22 | 0.27 |

Anharmonicity of S870
| T (K) | Width ÷ frequency, capped at 100%, mean by heat capacity | Heat capacity in overdamped modes | Anharmonic share of the rms force |
| --- | --- | --- | --- |
| 100 | 26.6% | 5.6% | 43% |
| 300 | 42.5% | 15.8% | 90% |
| 600 | 50.4% | 32.8% | 100% |

Limits and warnings
The bar is the mean's alone, and covers the mesh and the range of the third-order constants, but those constants weren't tested against DFT for S870. It doesn't cover the harmonic supercell's size, four-phonon scattering, the shift of frequencies with temperature or defects, which may matter more. The values along a, b and c understate the anisotropy: on the same mesh the principal values of S870 at 300 K are 1.33, 2.83 and 4.41 W/(m K).
The formula for the coherence counts beating within one layer, chain or molecular unit as flow, even where no force joins that unit to the next. So it can overstate the conductivity across weak bonds, and with it the mean, which the bar doesn't cover.
In S870 a coarser mesh changes the value at 300 K by −32%, so it isn't converged to better than that.
In S870 a shorter range for the third-order constants changes the value by −33%, so it isn't converged in that range.
In S870 the modes' widths at 300 K average 43% of their frequencies, counting none as over 100%, and modes wider than their frequency hold 15.8% of the heat capacity. The theory takes the widths to be small, so the value is far rougher than its bar.
For these phonons DFT's structure of S870 was relaxed afresh in the learned potential, which changed it by 5.3% in volume and up to 0.14 Å in an atom's place. The phonons are those of the result, which can differ from the search's structure too.
With the force constants interpolated between the supercell's own wave vectors, S870 has imaginary modes down to 0.65i THz, which are left out of any sum that meets them. At q = (−1/2, 0, −1/2) in the conventional cell's reciprocal axes, interpolation gives 0.42i THz, and a supercell that holds that wave vector gives 0.41i THz. So the structure may distort when cold, and values that hang on the lowest modes are unsure.
In S870 43% of the rms force at 100 K isn't harmonic, so its values at that temperature and above are rough.
No separate long-range electric term is added to the phonons, so the splitting of longitudinal from transverse optical modes is missing at Γ and rough near it.
The values are for a perfect crystal, and assume that the phase survives at each temperature.

Wall time and hardware
The test of anharmonicity, the third-order constants and phono3py's three runs, in the learned potential, for S870 (22 atoms in the cell): 748 s on one H100 and 20 CPU cores, both shared with up to five other calculations.


The terms between branches give each mode a Lorentzian line, whose tails are far too heavy for a mode that is wider than its
  frequency. With so much of the heat capacity in such modes, this conductivity is probably far too high, and neither it nor any
  figure drawn from it should be used.

These values are the first run's, whose Lorentzian lines overstate the terms between branches. Those of the later run, with no
  mesh and with damped oscillators, replace them.